# A search for the first reaction for F1-1: Cs2KZn6H12Au3N6O30

Its self-consistent runs, the preliminary ones and those for corrections included. Energies and band edges depend on the cutoff and k-points, and different programs and functionals share no zero
| Program | Functional | Cutoff (eV) | Cell | Å³/atom | k-points | Energy (eV) | Pressure (GPa) | Largest force (eV/Å) |
| --- | --- | --- | --- | --- | --- | --- | --- | --- |
| VASP | r2scan+rvv10 (spin) | 500 | H24O12 | 7.553 | 6 | −189.25167 |  | 0.1471 |
| VASP | r2scan+rvv10 | 600 | H24O12 | 7.623 | 6 | −189.36414 | 0.038 | 0.0126 |
| VASP | r2scan+rvv10 | 600 | H24O12 | 7.623 | 16 | −189.36338 | −0.244 | 0.0133 |
| VASP | r2scan+rvv10 (spin) | 500 | Zn2O2 | 11.788 | 21 | −35.15906 |  | 0.0176 |
| VASP | r2scan+rvv10 | 600 | Zn2O2 | 11.757 | 10 | −35.15202 | −0.087 | 0.0009 |
| VASP | r2scan+rvv10 | 600 | Zn2O2 | 11.757 | 48 | −35.15797 | −0.015 | 0.0007 |
| VASP | r2scan+rvv10 (spin) | 500 | O8Au4Zn2 | 12.346 | 12 | −269.65125 |  | 0.1045 |
| VASP | r2scan+rvv10 | 600 | O8Au4Zn2 | 12.248 | 10 | −269.66143 | 0.088 | 0.0104 |
| VASP | r2scan+rvv10 | 600 | O8Au4Zn2 | 12.248 | 37 | −269.66570 | 0.075 | 0.0127 |
| VASP | r2scan+rvv10 (spin) | 500 | Cs9N9O27 | 18.638 | 3 | −523.02321 |  | 0.3138 |
| VASP | r2scan+rvv10 | 600 | Cs9N9O27 | 16.841 | 3 | −523.76106 | 0.010 | 0.0270 |
| VASP | r2scan+rvv10 | 600 | Cs9N9O27 | 16.841 | 11 | −523.76140 | −0.081 | 0.0273 |
| VASP | r2scan+rvv10 (spin) | 500 | K4N4O12 | 14.138 | 10 | −159.83811 |  | 0.2608 |
| VASP | r2scan+rvv10 | 600 | K4N4O12 | 13.403 | 8 | −159.97883 | −0.098 | 0.0385 |
| VASP | r2scan+rvv10 | 600 | K4N4O12 | 13.403 | 20 | −159.97926 | −0.204 | 0.0397 |
| VASP | r2scan+rvv10 (spin) | 500 | Zn2H8N4O16 | 10.108 | 10 | −196.98201 |  | 0.2108 |
| VASP | r2scan+rvv10 | 600 | Zn2H8N4O16 | 9.259 | 6 | −197.30168 | 0.050 | 0.0149 |
| VASP | r2scan+rvv10 | 600 | Zn2H8N4O16 | 9.259 | 25 | −197.30145 | −0.227 | 0.0173 |
| VASP | r2scan+rvv10 | 600 | C1O2 | 650.000 | 1 | −25.19194 | −0.000 | 0.0065 |
| VASP | r2scan+rvv10 | 600 | C1O2 | 650.000 | 1 | −25.19194 | −0.000 | 0.0066 |
| VASP | r2scan+rvv10 (spin) | 500 | C4O8 | 17.268 | 4 | −101.83379 |  | 0.3835 |
| VASP | r2scan+rvv10 | 600 | C4O8 | 13.412 | 4 | −102.13508 | −0.073 | 0.0234 |
| VASP | r2scan+rvv10 | 600 | C4O8 | 13.446 | 4 | −102.13466 | −0.009 | 0.0006 |
| VASP | r2scan+rvv10 | 600 | C4O8 | 13.446 | 15 | −102.13500 | −0.185 | 0.0004 |
| VASP | r2scan+rvv10 (spin) | 500 | C4O8 | 14.733 | 6 | −102.00402 |  | 0.3249 |
| VASP | r2scan+rvv10 | 600 | C4O8 | 13.441 | 4 | −102.13432 | −0.039 | 0.0099 |
| VASP | r2scan+rvv10 | 600 | C4O8 | 13.441 | 15 | −102.13514 | −0.208 | 0.0097 |
| VASP | r2scan+rvv10 (spin) | 500 | C2O4 | 14.759 | 18 | −50.96311 |  | 0.3321 |
| VASP | r2scan+rvv10 | 600 | C2O4 | 13.429 | 15 | −51.01568 | −0.078 | 0.0307 |
| VASP | r2scan+rvv10 | 600 | C2O4 | 13.429 | 60 | −51.01582 | −0.233 | 0.0301 |
| VASP | r2scan+rvv10 (spin) | 500 | Zn2C2O6 | 9.345 | 13 | −87.47356 |  | 0.1089 |
| VASP | r2scan+rvv10 | 600 | Zn2C2O6 | 9.238 | 10 | −87.49467 | 0.017 | 0.0009 |
| VASP | r2scan+rvv10 | 600 | Zn2C2O6 | 9.238 | 32 | −87.49446 | −0.022 | 0.0009 |
| VASP | r2scan+rvv10 (spin) | 500 | Zn14H20C4O32 | 9.545 | 6 | −508.46206 |  | 0.3521 |
| VASP | r2scan+rvv10 | 600 | Zn14H20C4O32 | 9.041 | 4 | −509.01751 | −0.013 | 0.0142 |
| VASP | r2scan+rvv10 | 600 | Zn14H20C4O32 | 9.041 | 14 | −509.02095 | −0.055 | 0.0203 |
| VASP | r2scan+rvv10 | 600 | O1H2 | 650.000 | 1 | −15.06425 | −0.002 | 0.0013 |
| VASP | r2scan+rvv10 | 600 | O1H2 | 650.000 | 1 | −15.06427 | −0.002 | 0.0012 |
